# A search for the easiest sulfiding for S98: K2NaCa6Ta6Tl2CuO24

Its self-consistent runs, the preliminary ones and those for corrections included. Energies and band edges depend on the cutoff and k-points, and different programs and functionals share no zero
| Program | Functional | Cutoff (eV) | Cell | Å³/atom | k-points | Energy (eV) | Pressure (GPa) | Largest force (eV/Å) |
| --- | --- | --- | --- | --- | --- | --- | --- | --- |
| VASP | r2scan+rvv10 (spin) | 500 | Tl4O2 | 23.968 | 8 | −226.03587 |  | 0.0510 |
| VASP | r2scan+rvv10 | 600 | Tl4O2 | 22.494 | 8 | −226.08005 | −0.036 | 0.0064 |
| VASP | r2scan+rvv10 | 600 | Tl4O2 | 22.494 | 21 | −226.05243 | 0.114 | 0.0413 |
| VASP | r2scan+rvv10 (spin) | 500 | Ca16Ta8O36 | 12.750 | 5 | −1004.24759 |  | 0.1351 |
| VASP | r2scan+rvv10 | 600 | Ca16Ta8O36 | 12.610 | 4 | −1004.37283 | 0.014 | 0.0121 |
| VASP | r2scan+rvv10 | 600 | Ca16Ta8O36 | 12.610 | 12 | −1004.37769 | 0.016 | 0.0121 |
| VASP | r2scan+rvv10 (spin) | 500 | Tl2Cu4O4 | 15.017 | 11 | −177.37062 |  | 0.2411 |
| VASP | r2scan+rvv10 (spin) | 600 | Tl2Cu4O4 | 14.679 | 11 | −177.37450 | 0.060 | 0.0044 |
| VASP | r2scan+rvv10 (spin) | 600 | Tl2Cu4O4 | 14.679 | 42 | −177.37638 | −0.035 | 0.0053 |
| VASP | r2scan+rvv10 | 500 | Tl2Cu4O4 | 14.679 | 17 | −176.92687 |  | 0.1198 |
| VASP | r2scan+rvv10 (spin) | 500 | Tl2Cu4O4 | 14.679 | 17 | −177.39944 |  | 0.0069 |
| VASP | r2scan+rvv10 (spin) | 500 | Tl2Cu4O4 | 14.679 | 17 | −177.36654 |  | 0.0417 |
| VASP | r2scan+rvv10 (spin) | 500 | Tl4Cu8O8 | 14.679 | 14 | −354.81322 |  | 0.0878 |
| VASP | r2scan+rvv10 (spin) | 500 | Tl2Cu4O4 | 14.679 | 18 | −177.39836 |  | 0.0083 |
| VASP | r2scan+rvv10 (spin) | 500 | Tl4Cu8O8 | 14.679 | 12 | −354.79166 |  | 0.0118 |
| VASP | r2scan+rvv10 (spin) | 500 | Tl4Cu8O8 | 14.679 | 12 | −354.74129 |  | 0.0342 |
| VASP | r2scan+rvv10 (spin) | 600 | Tl4Cu8O8 | 14.679 | 24 | −354.77456 | −0.076 | 0.0884 |
| VASP | r2scan+rvv10 (spin) | 500 | K1Ta1O3 | 12.738 | 10 | −91.10489 |  | 0.0000 |
| VASP | r2scan+rvv10 | 600 | K1Ta1O3 | 12.627 | 8 | −91.10720 | 0.061 | 0.0000 |
| VASP | r2scan+rvv10 | 600 | K1Ta1O3 | 12.627 | 28 | −91.11709 | 0.030 | 0.0000 |
| VASP | r2scan+rvv10 (spin) | 500 | Na4Ta4O12 | 11.699 | 10 | −344.12343 |  | 0.0369 |
| VASP | r2scan+rvv10 | 600 | Na4Ta4O12 | 11.554 | 8 | −344.09941 | 0.116 | 0.0099 |
| VASP | r2scan+rvv10 | 600 | Na4Ta4O12 | 11.554 | 26 | −344.13750 | 0.097 | 0.0139 |
| VASP | r2scan+rvv10 | 600 | S1H2 | 650.000 | 1 | −14.82476 | −0.001 | 0.0001 |
| VASP | r2scan+rvv10 | 600 | S1H2 | 650.000 | 1 | −14.82476 | −0.001 | 0.0002 |
| VASP | r2scan+rvv10 | 600 | O1H2 | 650.000 | 1 | −15.06425 | −0.002 | 0.0013 |
| VASP | r2scan+rvv10 | 600 | O1H2 | 650.000 | 1 | −15.06427 | −0.002 | 0.0012 |
| VASP | r2scan+rvv10 (spin) | 500 | Ca1S1 | 23.207 | 10 | −24.48434 |  | 0.0000 |
| VASP | r2scan+rvv10 | 600 | Ca1S1 | 22.828 | 8 | −24.48378 | −0.006 | 0.0000 |
| VASP | r2scan+rvv10 | 600 | Ca1S1 | 22.828 | 22 | −24.49353 | −0.056 | 0.0000 |
| VASP | r2scan+rvv10 (spin) | 500 | Tl18S9 | 30.634 | 3 | −1028.45544 |  | 0.2699 |
| VASP | r2scan+rvv10 | 600 | Tl18S9 | 28.225 | 2 | −1029.30470 | −0.017 | 0.0253 |
| VASP | r2scan+rvv10 | 600 | Tl18S9 | 28.225 | 8 | −1028.69169 | 0.449 | 0.1356 |
| VASP | r2scan+rvv10 (spin) | 500 | Ca10Ta8O30 | 12.393 | 4 | −858.03264 |  | 0.1322 |
| VASP | r2scan+rvv10 | 600 | Ca10Ta8O30 | 12.301 | 3 | −858.10806 | 0.037 | 0.0063 |
| VASP | r2scan+rvv10 | 600 | Ca10Ta8O30 | 12.301 | 7 | −858.11537 | 0.011 | 0.0047 |
| VASP | r2scan+rvv10 (spin) | 500 | Tl4Cu4S4 | 21.381 | 10 | −288.19947 |  | 0.0302 |
| VASP | r2scan+rvv10 | 600 | Tl4Cu4S4 | 20.899 | 12 | −288.23520 | 0.032 | 0.0115 |
| VASP | r2scan+rvv10 | 600 | Tl4Cu4S4 | 20.899 | 30 | −288.24688 | −0.006 | 0.0056 |
| VASP | r2scan+rvv10 | 600 | Tl4Cu4S4 | 20.899 | 26 | −288.24440 | 0.035 | 0.0054 |
| VASP | r2scan+rvv10 (spin) | 500 | Ca8Ta8O28 | 12.816 | 6 | −809.16134 |  | 0.2239 |
| VASP | r2scan+rvv10 | 600 | Ca8Ta8O28 | 12.630 | 4 | −809.29240 | 0.009 | 0.0111 |
| VASP | r2scan+rvv10 | 600 | Ca8Ta8O28 | 12.630 | 18 | −809.29394 | 0.020 | 0.0137 |
| VASP | r2scan+rvv10 (spin) | 500 | K6Cu8S8 | 21.126 | 6 | −213.89727 |  | 0.0440 |
| VASP | r2scan+rvv10 (spin) | 600 | K6Cu8S8 | 20.696 | 8 | −213.97784 | 0.013 | 0.0027 |
| VASP | r2scan+rvv10 (spin) | 600 | K6Cu8S8 | 20.589 | 8 | −213.97800 | −0.040 | 0.0152 |
| VASP | r2scan+rvv10 (spin) | 500 | K6Cu8S8 | 20.696 | 20 | −213.98448 |  | 0.0483 |
| VASP | r2scan+rvv10 | 500 | K6Cu8S8 | 20.696 | 20 | −213.98420 |  | 0.0489 |
| VASP | r2scan+rvv10 | 600 | K6Cu8S8 | 20.696 | 30 | −213.97223 | −0.180 | 0.0683 |
| VASP | r2scan+rvv10 (spin) | 500 | Na4Ta4O12 | 11.776 | 12 | −344.03657 |  | 0.0503 |
| VASP | r2scan+rvv10 | 600 | Na4Ta4O12 | 11.654 | 7 | −344.02169 | 0.013 | 0.0037 |
| VASP | r2scan+rvv10 | 600 | Na4Ta4O12 | 11.654 | 26 | −344.06016 | −0.013 | 0.0045 |
